# Excerpts of the magnetic runs: SrCoCu3O4 (part 4 of 4)

These runs are our DFT code's, and start from VASP's structure. Unless another functional is named they are based on r²SCAN, with a Hubbard U where the polymorph has one.

The nominal charges in SrCoCu3O4 are Sr +2, Co +3, Cu +1 and O -2.


Our DFT code, high-frequency dielectric tensor by linear response in HSE06, polymorph S17, and the hybrid's share of exact exchange
  4.396   -0.002   -0.252
 -0.002    5.403   -0.000
 -0.252    0.000    4.881
3 / trace = 3 / 14.680 = 0.204
Our DFT code warned that the k-mesh looks too coarse for this response.

On the structure relaxed in r2SCAN+EpsX+D4, polymorph S17 (72 atoms, P1, 13.024 Å³ an atom). The gaps are between the points of a coarse k-mesh, and so are upper limits
method and order                E (eV)         gap (eV)  net moment (μB)  moments (μB)
r2SCAN+EpsX+D4, lowest order    -246787.66651  2.938     0.0              Co -2.52,-2.52,-2.53,-2.56,+2.52,+2.52,+2.53,+2.56 Cu |m| 0.00 to 0.71
r2SCAN+EpsX+D4, parallel spins  -246787.035    2.096     32.0             O |m| 0.05 to 0.22 Co +2.53,+2.54,+2.54,+2.57,+2.53,+2.54,+2.54,+2.57 Cu |m| 0.03 to 0.73
HSE06+D4, lowest order          -246523.91098  2.25      0.0              O |m| 0.03 to 0.10 Co -2.49,-2.50,-2.50,-2.53,+2.49,+2.50,+2.50,+2.53 Cu |m| 0.00 to 0.68

The lowest order's own cell after that relaxation, and its moments over 0.3 μB, polymorph S17
a =  -6.7877  -0.0022  -0.0003  (Å; length 6.788)
b =   0.0026   8.0550  -0.0010  (Å; length 8.055)
c =   1.9172  -4.0248 -17.1506  (Å; length 17.721)
element  fractional position   moment (μB)
Co       0.5949 0.6123 0.7348  -2.52
Co       0.9217 0.8775 0.7636  -2.52
Co       0.0685 0.3689 0.2344  -2.53
Co       0.1825 0.5602 0.1198  -2.56
Cu       0.6664 0.8073 0.6124  +0.69
Cu       0.8511 0.6946 0.8865  -0.69
Cu       0.4196 0.1361 0.2722  +0.71
Cu       0.3332 0.4446 0.3865  -0.69
Co       0.5949 0.1123 0.7348  +2.52
Co       0.9217 0.3775 0.7636  +2.52
Co       0.0685 0.8689 0.2344  +2.53
Co       0.1825 0.0602 0.1198  +2.56
Cu       0.6664 0.3073 0.6124  -0.69
Cu       0.8511 0.1946 0.8865  +0.69
Cu       0.4196 0.6361 0.2722  -0.71
Cu       0.3332 0.9446 0.3865  +0.69

Starting structure, polymorph S185, from a relaxation in r²SCAN+rVV10 that didn't meet its tolerances
atoms  volume (Å³ an atom)
18     14.372

Our DFT code, linear response in r²SCAN+U, polymorph S185, in a first state, with U in = Co 4.0 eV, cell repeated 2×2×1
Crystal: 72 atoms, lattice volume = 1034.757 Å³
Co (atom 8 and its equivalents): n₀ = 7.0126, χ₀ = -0.3482 eV⁻¹, χ = -0.1234 eV⁻¹, U = 5.233 eV
Co (atom 9 and its equivalents): n₀ = 7.0169, χ₀ = -0.3984 eV⁻¹, χ = -0.1279 eV⁻¹, U = 5.308 eV

Our DFT code, linear response in r²SCAN+U, polymorph S185, in the lowest state of an earlier search, with U in = Co 5.27 eV, cell repeated 2×2×1
Crystal: 72 atoms, lattice volume = 1034.757 Å³
Co (atom 8 and its equivalents): n₀ = 7.2300, χ₀ = -0.1052 eV⁻¹, χ = -0.0622 eV⁻¹, U = 6.563 eV
Co (atom 9 and its equivalents): n₀ = 7.2184, χ₀ = -0.1052 eV⁻¹, χ = -0.0625 eV⁻¹, U = 6.490 eV

Our DFT code, linear response in r²SCAN+U, polymorph S185, in the lowest state of the search below, with U in = Co 6.53 eV, cell repeated 2×2×1
Crystal: 72 atoms, lattice volume = 1034.757 Å³
Co (atom 8 and its equivalents): n₀ = 7.2112, χ₀ = -0.0808 eV⁻¹, χ = -0.0538 eV⁻¹, U = 6.209 eV
Co (atom 9 and its equivalents): n₀ = 7.2007, χ₀ = -0.0821 eV⁻¹, χ = -0.0543 eV⁻¹, U = 6.237 eV



Occupation-matrix control in r²SCAN+U, polymorph S185, Co with 7 electrons: 12 of 12 starts converged, and the lowest 10 end within 1 meV an ion of each other
above lowest (eV an ion)  gap (eV)  moments (μB)
0.0000                    0.00      O |m| 0.01 to 0.13 Co +2.38,+2.37 Cu |m| 0.09 to 0.29

The routes to the ground state at that U, polymorph S185. Each is named for its start, which the run is free to leave. The fillings tried have the nominal charge's count of electrons, or one within an electron of it. Where none of them beat the state that the search began with, an element's lowest filling is that state's
route                          E (eV)         gap (eV)  moments (μB)
lowest of all                  -61706.71912   0.0       O -0.01,-0.02,-0.03,-0.02,-0.13,-0.06,-0.01,-0.04 Co +2.38,+2.37 Cu -0.15,-0.22,-0.20,-0.29,-0.09,-0.20
each element's lowest filling  -61706.71912   0.0       O -0.01,-0.02,-0.03,-0.02,-0.13,-0.06,-0.01,-0.04 Co +2.38,+2.37 Cu -0.15,-0.22,-0.20,-0.29,-0.09,-0.20
Our code's search              -61706.71911   0.0       O -0.01,-0.02,-0.03,-0.02,-0.13,-0.06,-0.01,-0.04 Co +2.38,+2.37 Cu -0.15,-0.22,-0.20,-0.29,-0.09,-0.20
U-ramping                      not converged            none

The state that goes on, after relaxation of the cell and atoms in r²SCAN+U+D4, polymorph S185
state      atoms  volume (Å³ an atom)  space group  E (eV)        gap (eV)  moments (μB)
filling 1  18     14.686               P1           -61709.33526  0.207     O +0.01,-0.04,+0.01,-0.04,-0.13,-0.10,-0.05,-0.05 Co +2.52,+2.52 Cu -0.06,-0.12,-0.10,-0.47,-0.01,-0.43

The primitive cell to which the supercells and wavevectors below refer, and its spins, polymorph S185
a =  -6.1905   0.0613  -0.1017  (Å; length 6.192)
b =  -0.1347  -0.1616  -6.5013  (Å; length 6.505)
c =  -0.1417  -6.5702  -0.0493  (Å; length 6.572)
element  fractional position   moment (μB)
Co       0.3694 0.2172 0.2125  +2.52
Co       0.8417 0.8252 0.6083  +2.52

Collinear spin orders in r²SCAN+U, polymorph S185: the lowest 14 of 27, each against parallel spins in its own supercell (rows of the matrix on the primitive cell)
supercell    spins     above parallel (meV a primitive cell)  gap (eV)
100/011/004  uuuuuudd  9.819                                  0.14
100/040/001  uuuuuudd  12.051                                 0.14
100/010/004  uuuuuddu  13.272                                 0.11
100/011/002  uudd      19.574                                 0.21
100/020/001  uudd      24.068                                 0.17
100/010/002  uddu      26.527                                 0.14
100/010/002  uudd      36.050                                 0.17
100/030/001  uududd    36.330                                 0.17
100/010/003  ududdu    37.996                                 0.13
100/020/001  uddu      43.559                                 0.20
100/010/003  uududd    44.395                                 0.15
100/011/002  uddu      48.063                                 0.17
300/010/001  ududdu    48.381                                 0.19
101/011/002  uddu      48.397                                 0.28

The order that is called the lowest from here on, polymorph S185
uu in 100/010/001


Our DFT code, HSE06, polymorph S185, the lowest order, run in supercell 100/011/004
Crystal: 72 atoms, lattice volume = 1057.391 Å³
Magnetization: 16.0000 μB (440.0000 up, 424.0000 down)
Absolute magnetization: 30.5667 μB (∫|ρ↑−ρ↓|, with the PAW one-centre terms)
E sigma→0 (E₀):  -246505.681354 eV

Our DFT code, HSE06, polymorph S185, a rival (uuuuuudd in 100/011/004), run in supercell 100/011/004
Crystal: 72 atoms, lattice volume = 1057.391 Å³
Magnetization: 8.0000 μB (436.0000 up, 428.0000 down)
Absolute magnetization: 30.4406 μB (∫|ρ↑−ρ↓|, with the PAW one-centre terms)
E sigma→0 (E₀):  -246505.666215 eV

That rival above the lowest order, polymorph S185. It is the closest among the orders that fit one supercell with the lowest, kept their moments before the hybrid and differ from it in the fitted pairs' alignments. The hybrid's difference is rounded to a hundredth of a meV
functional  meV a primitive cell
r²SCAN+U    9.819
HSE06       3.780

Classical Monte Carlo on the fitted couplings, without anisotropy, polymorph S185. The order parameter m is the root of the spins' share in their strongest wavevector, and the other columns are the largest cell's. χ is from the net moment's mean square with nothing subtracted, so in a cell with a net moment it grows with the cell
T (K)  m, 432 spins  m, 1024 spins  m, 3456 spins  C (k_B a spin)  χ (μB/T a spin)  net moment / saturation  wavevector
43     0.894         0.891          0.888          1.06            90               0.888                    0 0 0
53.1   0.867         0.861          0.857          1.10            67.8             0.857                    0 0 0
70.5   0.811         0.808          0.802          1.30            44.7             0.802                    0 0 0
87.2   0.758         0.750          0.741          1.55            30.9             0.740                    0 0 0
116    0.624         0.620          0.599          1.74            15.2             0.598                    0 0 0
150    0.316         0.258          0.172          1.47            0.786            0.146                    0 0 0
190    0.193         0.140          0.085          0.46            0.0492           0.040                    0 0.083 0.917
252    0.166         0.115          0.068          0.19            0.0179           0.028                    0 0.083 0

Peaks in that Monte Carlo, polymorph S185
spins  peak of m's variance (K)  maximum of smoothed C (K)  its height (k_B a spin)
432    144.0                     133                        2.02
1024   143.93                    133                        1.95
3456   142.92                    133                        2.01
peak of m's variance for 8 sets of couplings drawn from the fit's errors, each cooled through half as many temperatures, 432 spins (K): 138.29, 152.43, 151.9, 138.71, 146.51, 143.09, 150.5, 132.24
their standard deviation (K): 7.38
m at the lowest temperature (2 K), from the smallest cell to the largest: 0.995, 0.995, 0.995
the largest cell's strongest wavevector at the 56 temperatures below the peak: 0 0 0 at 56
its highest m there: 0.995

The lowest order after its own relaxation in r²SCAN+U+D4, polymorph S185
state         atoms  volume (Å³ an atom)  space group  E (eV)       gap (eV)  moments (μB)
lowest order  18     14.686               P1           -61709.3343  0.174     O +0.01,-0.04,+0.01,-0.04,-0.13,-0.10,-0.05,-0.05 Co +2.52,+2.52 Cu -0.06,-0.12,-0.10,-0.47,-0.01,-0.43


Our DFT code, the lowest of the runs with spin–orbit coupling, polymorph S185. Fully relativistic potentials give this energy a zero of its own.
  R²SCAN+U gives a shell that isn't half full too little orbital moment, in an f shell by several times, so its orbital and total
  moments here are unreliable
Magnetization: |M| = 4.0040 μB,  M = (+2.6787, +0.5223, +2.9299) μB
E sigma→0 (E₀):  -61685.880832 eV
--- Hubbard shell moments (per corrected site; Tr N in electrons; μ in μ_B) ---
  shell 0 (Co): Tr N=7.1870  μ_S=(+1.8364, +0.3569, +2.0112)  μ_L=(+0.0649, +0.0145, +0.0686)  μ=(+1.9013, +0.3714, +2.0798)
  shell 1 (Co): Tr N=7.1848  μ_S=(+1.8361, +0.3559, +2.0109)  μ_L=(+0.0663, +0.0140, +0.0726)  μ=(+1.9025, +0.3699, +2.0835)



Our DFT code, high-frequency dielectric tensor by linear response in HSE06, polymorph S185, and the hybrid's share of exact exchange
  5.274    0.013   -0.201
  0.013    4.548    0.490
 -0.201    0.490    4.767
3 / trace = 3 / 14.589 = 0.206
Our DFT code warned that the k-mesh looks too coarse for this response.

On the structure relaxed in r2SCAN+EpsX+D4, polymorph S185 (18 atoms, P1, 14.438 Å³ an atom). The gaps are between the points of a coarse k-mesh, and so are upper limits
method and order                E (eV)        gap (eV)  net moment (μB)  moments (μB)
r2SCAN+EpsX+D4, lowest order    -61695.93452  2.07      4.0              Co +2.45,+2.45 Cu -0.01,-0.03,-0.02,-0.64,+0.01,-0.63
r2SCAN+EpsX+D4, parallel spins  -61695.71448  1.9       8.0              O +0.05,+0.11,+0.06,+0.13,+0.17,+0.15,+0.12,+0.11 Co +2.50,+2.51 Cu +0.05,+0.06,+0.04,+0.67,+0.01,+0.67
HSE06+D4, lowest order          -61630.27232  1.408     4.0              Co +2.41,+2.41 Cu -0.01,-0.03,-0.02,-0.60,+0.01,-0.59
before its relaxations r²SCAN+U gave this order next to no gap, so these gaps come from the relaxations, from the exact exchange or from the coarse mesh

The lowest order's own cell after that relaxation, and its moments over 0.3 μB, polymorph S185
a =  -6.1652   0.0387  -0.0971  (Å; length 6.166)
b =  -0.1306  -0.2003  -6.4846  (Å; length 6.489)
c =  -0.1638  -6.5040  -0.0894  (Å; length 6.507)
element  fractional position   moment (μB)
Co       0.3646 0.2182 0.2116  +2.45
Co       0.8444 0.8254 0.6063  +2.45
Cu       0.3692 0.5521 0.5812  -0.64
Cu       0.8189 0.2016 0.9393  -0.63

Starting structure, polymorph S19, as r²SCAN+rVV10 relaxed it
atoms  volume (Å³ an atom)
54     13.119

Our DFT code, linear response in r²SCAN+U, polymorph S19, in a first state, with U in = Co 4.0 eV, Cu 4.0 eV, cell repeated 1×1×1
Crystal: 54 atoms, lattice volume = 708.408 Å³
Co (atom 24 and its equivalents): n₀ = 7.2188, χ₀ = -0.1501 eV⁻¹, χ = -0.0614 eV⁻¹, U = 9.461 eV
Co (atom 25 and its equivalents): n₀ = 7.2285, χ₀ = -0.0909 eV⁻¹, χ = -0.0588 eV⁻¹, U = 5.919 eV
Co (atom 26 and its equivalents): n₀ = 7.1947, χ₀ = -0.2728 eV⁻¹, χ = -0.0740 eV⁻¹, U = 9.699 eV
Co (atom 27 and its equivalents): n₀ = 7.2022, χ₀ = -0.3165 eV⁻¹, χ = -0.0733 eV⁻¹, U = 10.294 eV
Co (atom 28 and its equivalents): n₀ = 7.2112, χ₀ = -0.2867 eV⁻¹, χ = -0.0727 eV⁻¹, U = 10.101 eV
Co (atom 29 and its equivalents): n₀ = 7.2148, χ₀ = -0.1126 eV⁻¹, χ = -0.0671 eV⁻¹, U = 6.023 eV
Cu (atom 30 and its equivalents): n₀ = 9.3400, χ₀ = -0.1369 eV⁻¹, χ = -0.0883 eV⁻¹, U = 3.926 eV
Cu (atom 31 and its equivalents): n₀ = 9.6863, χ₀ = -0.0980 eV⁻¹, χ = -0.0525 eV⁻¹, U = 8.773 eV
(the other sites' lines are left out, though they count in each element's mean)

Our DFT code, linear response in r²SCAN+U, polymorph S19, in the lowest state of an earlier search, with U in = Co 8.58 eV, Cu 8.0 eV, cell repeated 1×1×1
Crystal: 54 atoms, lattice volume = 708.408 Å³
Co (atom 24 and its equivalents): n₀ = 7.1529, χ₀ = -0.0523 eV⁻¹, χ = -0.0357 eV⁻¹, U = 7.740 eV
Co (atom 25 and its equivalents): n₀ = 7.1517, χ₀ = -0.0424 eV⁻¹, χ = -0.0349 eV⁻¹, U = 4.826 eV
Co (atom 26 and its equivalents): n₀ = 7.1569, χ₀ = -0.0526 eV⁻¹, χ = -0.0410 eV⁻¹, U = 5.331 eV
Co (atom 27 and its equivalents): n₀ = 7.1571, χ₀ = -0.0499 eV⁻¹, χ = -0.0402 eV⁻¹, U = 4.848 eV
Co (atom 28 and its equivalents): n₀ = 7.1590, χ₀ = -0.0509 eV⁻¹, χ = -0.0408 eV⁻¹, U = 4.834 eV
Co (atom 29 and its equivalents): n₀ = 7.1511, χ₀ = -0.0509 eV⁻¹, χ = -0.0408 eV⁻¹, U = 4.822 eV
Cu (atom 30 and its equivalents): n₀ = 9.2535, χ₀ = -0.0829 eV⁻¹, χ = -0.0670 eV⁻¹, U = 2.849 eV
Cu (atom 31 and its equivalents): n₀ = 9.7651, χ₀ = -0.0546 eV⁻¹, χ = -0.0357 eV⁻¹, U = 9.655 eV
(the other sites' lines are left out, though they count in each element's mean)

Our DFT code, linear response in r²SCAN+U, polymorph S19, in the lowest state of an earlier search, with U in = Co 5.4 eV, Cu 8.04 eV, cell repeated 1×1×1
Crystal: 54 atoms, lattice volume = 708.408 Å³
Co (atom 24 and its equivalents): n₀ = 7.1963, χ₀ = -0.1015 eV⁻¹, χ = -0.0511 eV⁻¹, U = 9.186 eV
Co (atom 25 and its equivalents): n₀ = 7.2014, χ₀ = -0.0678 eV⁻¹, χ = -0.0494 eV⁻¹, U = 5.282 eV
Co (atom 26 and its equivalents): n₀ = 7.1970, χ₀ = -0.0964 eV⁻¹, χ = -0.0572 eV⁻¹, U = 7.017 eV
Co (atom 27 and its equivalents): n₀ = 7.1994, χ₀ = -0.0774 eV⁻¹, χ = -0.0553 eV⁻¹, U = 5.169 eV
Co (atom 28 and its equivalents): n₀ = 7.2009, χ₀ = -0.0798 eV⁻¹, χ = -0.0565 eV⁻¹, U = 5.169 eV
Co (atom 29 and its equivalents): n₀ = 7.1929, χ₀ = -0.0795 eV⁻¹, χ = -0.0564 eV⁻¹, U = 5.123 eV
Cu (atom 30 and its equivalents): n₀ = 9.2538, χ₀ = -0.0831 eV⁻¹, χ = -0.0671 eV⁻¹, U = 2.854 eV
Cu (atom 31 and its equivalents): n₀ = 9.7651, χ₀ = -0.0546 eV⁻¹, χ = -0.0357 eV⁻¹, U = 9.634 eV
(the other sites' lines are left out, though they count in each element's mean)

Our DFT code, linear response in r²SCAN+U, polymorph S19, in the lowest state of the search below, with U in = Co 6.16 eV, Cu 8.16 eV, cell repeated 1×1×1
Crystal: 54 atoms, lattice volume = 708.408 Å³
Co (atom 24 and its equivalents): n₀ = 7.1849, χ₀ = -0.0859 eV⁻¹, χ = -0.0469 eV⁻¹, U = 8.609 eV
Co (atom 25 and its equivalents): n₀ = 7.1882, χ₀ = -0.0604 eV⁻¹, χ = -0.0455 eV⁻¹, U = 5.177 eV
Co (atom 26 and its equivalents): n₀ = 7.1869, χ₀ = -0.0817 eV⁻¹, χ = -0.0529 eV⁻¹, U = 6.582 eV
Co (atom 27 and its equivalents): n₀ = 7.1887, χ₀ = -0.0693 eV⁻¹, χ = -0.0512 eV⁻¹, U = 5.104 eV
Co (atom 28 and its equivalents): n₀ = 7.1913, χ₀ = -0.0707 eV⁻¹, χ = -0.0520 eV⁻¹, U = 5.080 eV
Co (atom 29 and its equivalents): n₀ = 7.1813, χ₀ = -0.0715 eV⁻¹, χ = -0.0524 eV⁻¹, U = 5.068 eV
Cu (atom 30 and its equivalents): n₀ = 9.2504, χ₀ = -0.0818 eV⁻¹, χ = -0.0664 eV⁻¹, U = 2.818 eV
Cu (atom 31 and its equivalents): n₀ = 9.7674, χ₀ = -0.0537 eV⁻¹, χ = -0.0353 eV⁻¹, U = 9.688 eV
(the other sites' lines are left out, though they count in each element's mean)



Occupation-matrix control in r²SCAN+U, polymorph S19, Co with 7 electrons: 12 of 12 starts converged (the shell has 10 high-spin fillings), and the lowest 10 are listed
start                            above lowest (eV an ion)  gap (eV)  moments (μB)
↑ z2 xz yz x2-y2 xy, ↓ yz xy     0.0000                    0.04      O |m| 0.02 to 0.19 Co |m| 2.45 to 2.59 Cu |m| 0.01 to 0.73
↑ z2 xz yz x2-y2 xy, ↓ x2-y2 xy  0.0001                    0.04      O |m| 0.02 to 0.19 Co |m| 2.45 to 2.59 Cu |m| 0.01 to 0.73
↑ z2 xz yz x2-y2 xy, ↓ z2 x2-y2  0.0015                    0.04      O |m| 0.02 to 0.19 Co |m| 2.45 to 2.60 Cu |m| 0.01 to 0.73
↑ z2 xz yz x2-y2 xy, ↓ xz yz     0.0042                    0.04      O |m| 0.02 to 0.19 Co |m| 2.45 to 2.59 Cu |m| 0.01 to 0.73
↑ z2 xz yz x2-y2 xy, ↓ xz x2-y2  0.0042                    0.04      O |m| 0.02 to 0.19 Co |m| 2.45 to 2.59 Cu |m| 0.01 to 0.73
↑ z2 xz yz x2-y2 xy, ↓ z2 xz     0.0047                    0.04      O |m| 0.02 to 0.19 Co |m| 2.46 to 2.60 Cu |m| 0.01 to 0.73
↑ z2 xz yz x2-y2 xy, ↓ z2 xy     0.1454                    0.03      O |m| 0.02 to 0.18 Co |m| 2.47 to 2.61 Cu |m| 0.00 to 0.73
↑ z2 xz yz x2-y2 xy, ↓ xz xy     0.4756                    0.00      O |m| 0.02 to 0.20 Co |m| 2.42 to 2.58 Cu |m| 0.01 to 0.73
↑ z2 xz yz x2-y2 xy, ↓ z2 yz     0.4814                    0.03      O |m| 0.01 to 0.19 Co |m| 2.46 to 2.61 Cu |m| 0.01 to 0.73
↑ z2 xz yz x2-y2 xy, ↓ yz x2-y2  0.4814                    0.03      O |m| 0.01 to 0.19 Co |m| 2.46 to 2.61 Cu |m| 0.01 to 0.73

Occupation-matrix control in r²SCAN+U, polymorph S19, Cu with 10 electrons: 1 of 1 starts converged (the shell has 1 high-spin filling), and the lowest 1 are listed. Heights are counted from the state that the search began with, which lies below them all
start                                     above lowest (eV an ion)  gap (eV)  moments (μB)
↑ z2 xz yz x2-y2 xy, ↓ z2 xz yz x2-y2 xy  0.0012                    0.04      O |m| 0.02 to 0.19 Co |m| 2.45 to 2.60 Cu |m| 0.01 to 0.73

U-ramping in r²SCAN+U, polymorph S19
share of U  E (eV)         gap (eV)
0           -185131.81715  0.0
0.1         -185127.90581  0.0
0.2         -185124.40448  0.0
0.4         -185118.32147  0.0
0.6         -185112.60642  0.0
0.8         -185107.45766  0.006
1           -185102.87077  0.035

The routes to the ground state at that U, polymorph S19. Each is named for its start, which the run is free to leave. The fillings tried have the nominal charge's count of electrons, or one within an electron of it. Where none of them beat the state that the search began with, an element's lowest filling is that state's
route                          E (eV)         gap (eV)  moments (μB)
lowest of all                  -185102.90712  0.037     O |m| 0.02 to 0.19 Co +2.51,+2.59,+2.45,+2.46,+2.46,+2.48 Cu |m| 0.01 to 0.73
each element's lowest filling  -185102.90325  0.038     O |m| 0.02 to 0.19 Co +2.51,+2.60,+2.45,+2.46,+2.47,+2.48 Cu |m| 0.01 to 0.73
Our code's search              -185102.90647  0.037     O |m| 0.02 to 0.19 Co +2.51,+2.59,+2.45,+2.46,+2.46,+2.48 Cu |m| 0.01 to 0.73
U-ramping                      -185102.87077  0.035     O |m| 0.02 to 0.17 Co +2.51,+2.59,+2.46,+2.47,+2.47,+2.48 Cu |m| 0.00 to 0.73

Unlike fillings after relaxation of the cell and atoms in r²SCAN+U+D4, polymorph S19. The spin orders are calculated on filling 1
state      atoms  volume (Å³ an atom)  space group  E (eV)         gap (eV)  moments (μB)
filling 1  54     13.422               P1           -185110.72962  1.043     O |m| 0.03 to 0.18 Co +2.60,+2.61,+2.59,+2.60,+2.59,+2.59 Cu |m| 0.01 to 0.76
filling 2  54     13.202               Pm           -185106.51728  1.587     O |m| 0.00 to 0.19 Co +0.89,+0.90,+0.89,+0.89,+0.90,+0.89 Cu |m| 0.00 to 0.76

The same in HSE06+D4, polymorph S19
state      E (eV)         gap (eV)  moments (μB)
filling 1  -184891.75159  1.221     O |m| 0.05 to 0.22 Co +2.55,+2.56,+2.54,+2.55,+2.54,+2.54 Cu |m| 0.02 to 0.72
filling 2  -184888.51915  1.308     O |m| 0.00 to 0.22 Co +0.87,+0.87,+0.88,+0.88,+0.89,+0.87 Cu |m| 0.01 to 0.73

The primitive cell to which the supercells and wavevectors below refer, and its spins, polymorph S19
a =   0.0022  -4.0622   0.0010  (Å; length 4.062)
b =  -9.0180   0.0047   0.5316  (Å; length 9.034)
c =   1.9783   0.0044 -19.9019  (Å; length 20.000)
element  fractional position   moment (μB)
Co       0.5010 0.4268 0.9372  +2.60
Co       0.9986 0.2665 0.0112  +2.61
Co       0.9948 0.2374 0.7027  +2.59
Co       0.4933 0.0809 0.6063  +2.60
Co       0.9935 0.8946 0.3694  +2.59
Co       0.4973 0.7392 0.2716  +2.59
Cu       0.9976 0.5962 0.0383  +0.76
Cu       0.4974 0.7624 0.9719  +0.73
Cu       0.5018 0.4171 0.6372  +0.73
Cu       0.0002 0.9028 0.6728  +0.73
Cu       0.5006 0.0747 0.3048  +0.73
Cu       0.0018 0.5609 0.3381  +0.73

Collinear spin orders in r²SCAN+U, polymorph S19: the lowest 14 of 34, each against parallel spins in its own supercell (rows of the matrix on the primitive cell)
supercell    spins                     above parallel (meV a primitive cell)  gap (eV)
101/010/002  ududduudddddduduudduuuuu  -430.903                               1.95
200/010/001  duududddduuuudduduuuuddd  -429.719                               1.95
101/011/002  uduuduudduuududdudduuddd  -423.360                               1.94
101/010/002  uuduuuddddddduudduuuuuuu  -392.716                               1.62
101/010/002  dduuduuudddudduududduuud  -346.802                               1.64
101/010/002  dududuuuudduudududuuuddu  -81.835                                1.40
100/010/001  uuuddududuud              -4.019                                 1.03
100/010/001  uudduuuudduu              -1.487                                 1.02
100/020/001  dduuuudduudddduduudddduu  -0.927                                 1.03
100/010/001  uuuddduuuddu              0.610                                  1.05
100/010/001  udududdddudu              2.990                                  1.12
100/010/001  uudddduddddd              3.773                                  1.03
100/010/001  uddududuudud              3.863                                  1.09
100/010/001  uududuuddudu              4.529                                  1.03

The order that is called the lowest from here on, polymorph S19
ududduudddddduduudduuuuu in 101/010/002

Heisenberg fit, E = −Σ J s·s′ over pairs of unit spins within 7.0 Å, polymorph S19: 34 orders, rms energy 156.673 meV, rms miss of an order that is left out 6.907 meV
pair   distance (Å)  pairs a cell  J (meV)  error (meV)
Co–Co  2.99–3.02     6             -0.482   0.382
Co–Co  4.06–4.06     6             -7.109   0.275
Co–Co  5.14–5.19     4             -0.227   0.206
Co–Co  6.13–6.13     1             0.175    0.610
Co–Co  6.47–6.52     8             0.737    0.332
Co–Co  6.84–6.92     4             -0.274   0.233
Co–Cu  2.94–3.11     16            1.267    0.270
Co–Cu  4.94–5.09     18            -0.067   0.108
Co–Cu  5.99–6.16     10            -0.012   0.178
Co–Cu  6.46–6.66     11            -1.097   0.274
Co–Cu  6.69–6.87     9             -0.035   0.111
Co–Cu  6.90–6.98     3             -0.060   0.264
Cu–Cu  2.96–2.96     2             -0.155   0.457
Cu–Cu  4.06–4.06     6             -29.157  0.252
Cu–Cu  4.78–4.79     4             0.051    0.415
Cu–Cu  5.20–5.22     4             -0.680   0.413
Cu–Cu  6.05–6.05     1             1.436    0.613
Cu–Cu  6.46–6.64     8             0.242    0.181
Cu–Cu  6.81–6.93     4             0.002    0.244

Our DFT code, HSE06, polymorph S19, the lowest order, run in supercell 101/010/002
Crystal: 108 atoms, lattice volume = 1449.571 Å³
Magnetization: 0.0000 μB (648.0000 up, 648.0000 down)
Absolute magnetization: 46.5710 μB (∫|ρ↑−ρ↓|, with the PAW one-centre terms)
E sigma→0 (E₀):  -369759.943471 eV

Our DFT code, HSE06, polymorph S19, a rival (uuduuuddddddduudduuuuuuu in 101/010/002), run in supercell 101/010/002
Crystal: 108 atoms, lattice volume = 1449.571 Å³
Magnetization: 12.0000 μB (654.0000 up, 642.0000 down)
Absolute magnetization: 46.6647 μB (∫|ρ↑−ρ↓|, with the PAW one-centre terms)
E sigma→0 (E₀):  -369759.800352 eV

That rival above the lowest order, polymorph S19. It is the closest among the orders that fit one supercell with the lowest, kept their moments before the hybrid and differ from it in the fitted pairs' alignments. The hybrid's difference is rounded to a hundredth of a meV
functional  meV a primitive cell
r²SCAN+U    38.188
HSE06       71.560
other orders that lie below that rival in r²SCAN+U and weren't run in HSE06: 2, the nearest within 1.185 meV of the lowest

Classical Monte Carlo on the fitted couplings, without anisotropy, polymorph S19. The order parameter m is the root of the spins' share in their strongest wavevector, and the other columns are the largest cell's. χ is from the net moment's mean square with nothing subtracted, so in a cell with a net moment it grows with the cell
T (K)  m, 768 spins  m, 960 spins  m, 4032 spins  C (k_B a spin)  χ (μB/T a spin)  net moment / saturation  wavevector
5      0.564         0.592         0.586          1.10            0.00494          0.003                    0.5 0.5 0
6.6    0.518         0.509         0.491          1.07            0.00481          0.003                    0.5 0.5 0
8.76   0.507         0.489         0.369          1.16            0.00494          0.004                    0.5 0.5 0
10.8   0.522         0.508         0.344          0.91            0.00509          0.004                    0.5 0.5 0
14.4   0.509         0.479         0.354          1.15            0.00502          0.005                    0.5 0.333 0.25
19.1   0.494         0.480         0.294          1.15            0.00515          0.006                    0.5 0.333 0.25
23.6   0.466         0.454         0.283          0.96            0.00551          0.007                    0.5 0.167 0.5

Peaks in that Monte Carlo, polymorph S19
spins  peak of m's variance (K)  maximum of smoothed C (K)  its height (k_B a spin)
768    10.08                     13.4                       1.13
960    8.12                      20                         1.18
4032   10.22                     27.2                       1.17
peak of m's variance for 8 sets of couplings drawn from the fit's errors, each cooled through half as many temperatures, 768 spins (K): 7.25, 19.05, 7.0, 13.67, 10.61, 10.76, 10.53, 9.31
their standard deviation (K): 3.88
m at the lowest temperature (2 K), from the smallest cell to the largest: 0.716, 0.658, 0.676
the largest cell's strongest wavevector at the 13 temperatures below the peak: 0.5 0.5 0 at 11; 0.5 0.333 0.25 at 1; 0.5 0.167 0.25 at 1
its highest m there: 0.676, too low to establish an order with one wavevector

The lowest order after its own relaxation in r²SCAN+U+D4, polymorph S19. A supercell has its own k-mesh, so this energy doesn't compare with the primitive cell's
state         atoms  volume (Å³ an atom)  space group  E (eV)         gap (eV)  moments (μB)
lowest order  108    13.402               P1           -370222.35786  1.911     Co |m| 2.57 to 2.60 Cu |m| 0.00 to 0.73



Our DFT code, the lowest of the runs with spin–orbit coupling, polymorph S19. Fully relativistic potentials give this energy a zero of its own.
  R²SCAN+U gives a shell that isn't half full too little orbital moment, in an f shell by several times, so its orbital and total
  moments here are unreliable
Magnetization: |M| = 0.0000 μB,  M = (-0.0000, +0.0000, +0.0000) μB
E sigma→0 (E₀):  -370080.823389 eV
--- Hubbard shell moments (per corrected site; Tr N in electrons; μ in μ_B) ---
  shell 0 (Co): Tr N=7.1826  μ_S=(+1.9590, +1.9594, -0.0006)  μ_L=(+0.0585, +0.0769, -0.0182)  μ=(+2.0175, +2.0363, -0.0188)
  shell 1 (Co): Tr N=7.1888  μ_S=(-1.9524, -1.9528, +0.0006)  μ_L=(-0.0567, -0.0754, +0.0193)  μ=(-2.0092, -2.0282, +0.0199)
  shell 2 (Co): Tr N=7.1845  μ_S=(+1.9573, +1.9576, -0.0006)  μ_L=(+0.0606, +0.0757, -0.0163)  μ=(+2.0179, +2.0332, -0.0169)
  shell 3 (Co): Tr N=7.1820  μ_S=(-1.9599, -1.9601, +0.0005)  μ_L=(-0.0606, -0.0757, +0.0179)  μ=(-2.0205, -2.0358, +0.0184)
  shell 4 (Co): Tr N=7.1823  μ_S=(-1.9580, -1.9585, +0.0005)  μ_L=(-0.0610, -0.0762, +0.0155)  μ=(-2.0190, -2.0347, +0.0159)
  (the other shells' lines are left out)

Our DFT code, high-frequency dielectric tensor by linear response in HSE06, polymorph S19, and the hybrid's share of exact exchange
  4.673   -0.005   -0.330
 -0.005    5.401    0.010
 -0.330    0.010    4.675
3 / trace = 3 / 14.750 = 0.203
Our DFT code warned that the k-mesh looks too coarse for this response.

On the structure relaxed in r2SCAN+EpsX+D4, polymorph S19 (108 atoms, Pm, 13.018 Å³ an atom). The gaps are between the points of a coarse k-mesh, and so are upper limits
method and order                E (eV)         gap (eV)  net moment (μB)  moments (μB)
r2SCAN+EpsX+D4, lowest order    -370181.86392  2.801     0.0              Co |m| 2.51 to 2.55 Cu |m| 0.00 to 0.72
r2SCAN+EpsX+D4, parallel spins  -370180.87084  1.88      48.0             O |m| 0.05 to 0.21 Co |m| 2.52 to 2.56 Cu |m| 0.02 to 0.74
HSE06+D4, lowest order          -369785.83212  2.125     0.0              Co |m| 2.48 to 2.52 Cu |m| 0.00 to 0.69

The lowest order's own cell after that relaxation, and its moments over 0.3 μB, polymorph S19
a =   0.0032  -8.0511   0.0018  (Å; length 8.051)
b =   8.8869  -0.0033  -0.5477  (Å; length 8.904)
c =  -1.9948   4.0213  19.7713  (Å; length 20.274)
element  fractional position   moment (μB)
Co       0.7806 0.5767 0.0648  +2.52
Co       0.9950 0.7332 0.9898  -2.55
Co       0.1452 0.7621 0.2958  +2.51
Co       0.9435 0.9200 0.3950  -2.52
Co       0.3090 0.1002 0.6272  -2.51
Co       0.1149 0.2621 0.7302  +2.51
Cu       0.4801 0.4011 0.9605  +0.72
Cu       0.7644 0.2357 0.0265  -0.69
Cu       0.9303 0.5831 0.3619  -0.69
Cu       0.6651 0.0987 0.3283  -0.69
Cu       0.0971 0.9244 0.6938  -0.69
Cu       0.3331 0.4391 0.6638  -0.69
Co       0.2806 0.5767 0.0648  -2.52
Co       0.4950 0.7332 0.9898  +2.55
Co       0.6452 0.7621 0.2958  -2.51
Co       0.4435 0.9200 0.3950  +2.52
Co       0.8090 0.1002 0.6272  +2.51
Co       0.6149 0.2621 0.7302  -2.51
Cu       0.9801 0.4011 0.9605  -0.72
Cu       0.2644 0.2357 0.0265  +0.69
Cu       0.4303 0.5831 0.3619  +0.69
Cu       0.1651 0.0987 0.3283  +0.69
Cu       0.5971 0.9244 0.6938  +0.69
Cu       0.8330 0.4391 0.6638  +0.69
